# Thermal expansion and heat capacity: V2CrGeF20, polymorph F2-16

The nominal charges in V2CrGeF20 are V +5, Cr +6, Ge +4 and F -1.

Thermal expansion and heat capacity of polymorph F2-16, from harmonic phonons in the learned potential
| T (K) | Heat capacity at a fixed cell (J/(K mol of atoms)) | Vibrational entropy (J/(K mol of atoms)) |
| --- | --- | --- |
| 50 | 4.80 | 3.32 |
| 100 | 9.76 | 8.23 |
| 150 | 13.38 | 12.92 |
| 200 | 15.96 | 17.14 |
| 250 | 17.87 | 20.92 |
| 300 | 19.30 | 24.31 |
| 350 | 20.38 | 27.37 |
| 400 | 21.20 | 30.15 |
| 450 | 21.84 | 32.68 |
| 500 | 22.33 | 35.01 |
| 600 | 23.03 | 39.15 |
| 700 | 23.49 | 42.74 |
| 800 | 23.81 | 45.89 |
| 900 | 24.03 | 48.71 |
| 1000 | 24.19 | 51.25 |

Limits and warnings
Polymorph F2-16's thermal expansion couldn't be calculated. To first order, warming to 300 K would strain it by 2.0% in the mean and 3.8% along one direction, and that theory is used only up to 1.7% and 3%. On the 12×6×6 mesh that gives the expansion, which can miss softer modes between its points, its lowest interpolated branch reaches 0.27i THz, and so soft a branch can make the strains from warming far too large.
With the force constants interpolated between the supercell's own wave vectors, F2-16 has imaginary modes down to 0.30i THz, which are left out of any sum that meets them. At q = (0, 0, 1/6) in the conventional cell's reciprocal axes, interpolation gives 0.30i THz, and a supercell that holds that wave vector gives 0.22 THz. So that mode is an artefact of the interpolation.
The potential has no spins, so magnetic order, its heat capacity and its coupling to the lattice are left out.
In F2-16 42% of the rms force at 300 K isn't harmonic, so its values at that temperature and above are rough.
No separate long-range electric term is added to the phonons, so the splitting of longitudinal from transverse optical modes is missing at Γ and rough near it.
Values above room temperature assume that the phase survives.

Wall time and hardware
The relaxation and the phonons at rest, under strain and at each volume, with their tests, in the learned potential, for F2-16 (48 atoms in the cell): 200 s on one H100 and 20 CPU cores, both shared with up to five other calculations.
